# A search for the first reaction for S1: CaNi5Sn3

Its self-consistent runs, the preliminary ones and those for corrections included. Energies and band edges depend on the cutoff and k-points, and different programs and functionals share no zero
| Program | Functional | Cutoff (eV) | Cell | Å³/atom | k-points | Energy (eV) | Pressure (GPa) | Largest force (eV/Å) |
| --- | --- | --- | --- | --- | --- | --- | --- | --- |
| VASP | r2scan+rvv10 (spin) | 500 | Ca2Sn2 | 30.425 | 16 | −75.04416 |  | 0.0323 |
| VASP | r2scan+rvv10 | 600 | Ca2Sn2 | 29.888 | 18 | −75.06948 | −0.022 | 0.0124 |
| VASP | r2scan+rvv10 | 600 | Ca2Sn2 | 29.888 | 161 | −75.07661 | 0.008 | 0.0119 |
| VASP | r2scan+rvv10 (spin) | 500 | Ni12Sn8 | 14.870 | 10 | −347.39675 |  | 0.0632 |
| VASP | r2scan+rvv10 (spin) | 600 | Ni12Sn8 | 14.697 | 10 | −347.74503 | −0.058 | 0.0074 |
| VASP | r2scan+rvv10 | 500 | Ni12Sn8 | 14.697 | 24 | −347.37203 |  | 0.0500 |
| VASP | r2scan+rvv10 (spin) | 500 | Ni12Sn8 | 14.697 | 24 | −347.37202 |  | 0.0490 |
| VASP | r2scan+rvv10 (spin) | 500 | Ni12Sn8 | 14.697 | 24 | −347.37202 |  | 0.0489 |
| VASP | r2scan+rvv10 (spin) | 600 | Ni12Sn8 | 14.697 | 40 | −347.75356 | −0.021 | 0.0400 |
| VASP | r2scan+rvv10 (spin) | 600 | Ni12Sn8 | 14.697 | 40 | −347.75356 | −0.040 | 0.0398 |
| VASP | r2scan+rvv10 (spin) | 500 | Ca2Ni8Sn4 | 16.272 | 6 | −223.82450 |  | 0.0944 |
| VASP | r2scan+rvv10 | 600 | Ca2Ni8Sn4 | 16.051 | 9 | −224.19470 | 0.091 | 0.0124 |
| VASP | r2scan+rvv10 (spin) | 500 | Ca2Ni8Sn4 | 16.051 | 18 | −223.87950 |  | 0.0560 |
| VASP | r2scan+rvv10 | 500 | Ca2Ni8Sn4 | 16.051 | 18 | −223.87949 |  | 0.0526 |
| VASP | r2scan+rvv10 | 600 | Ca2Ni8Sn4 | 16.051 | 30 | −224.16965 | 0.117 | 0.0433 |
| VASP | r2scan+rvv10 (spin) | 500 | Ca1O1 | 13.799 | 16 | −24.02246 |  | 0.0000 |
| VASP | r2scan+rvv10 | 600 | Ca1O1 | 13.624 | 10 | −24.03012 | 0.025 | 0.0000 |
| VASP | r2scan+rvv10 | 600 | Ca1O1 | 13.624 | 35 | −24.03063 | 0.027 | 0.0000 |
| VASP | r2scan+rvv10 (spin) | 500 | Ca3Sn1O1 | 22.487 | 8 | −74.34778 |  | 0.0000 |
| VASP | r2scan+rvv10 | 600 | Ca3Sn1O1 | 22.040 | 8 | −74.36983 | 0.152 | 0.0000 |
| VASP | r2scan+rvv10 | 600 | Ca3Sn1O1 | 22.040 | 19 | −74.38897 | 0.092 | 0.0000 |
| VASP | r2scan+rvv10 (spin) | 500 | Ni3Sn1 | 12.557 | 10 | −61.93704 |  | 0.0000 |
| VASP | r2scan+rvv10 (spin) | 600 | Ni3Sn1 | 12.435 | 14 | −61.99468 | −0.015 | 0.0000 |
| VASP | r2scan+rvv10 | 500 | Ni3Sn1 | 12.435 | 28 | −61.94406 |  | 0.0000 |
| VASP | r2scan+rvv10 (spin) | 500 | Ni3Sn1 | 12.435 | 28 | −61.94458 |  | 0.0000 |
| VASP | r2scan+rvv10 (spin) | 600 | Ni3Sn1 | 12.435 | 91 | −62.03005 | −0.352 | 0.0000 |
| VASP | r2scan+rvv10 (spin) | 600 | Ni3Sn1 | 12.435 | 91 | −62.03005 | −0.339 | 0.0000 |
